# Excerpts of the magnetic runs: Fe2CN2O (part 2 of 4)

These runs are our DFT code's, and start from VASP's structure. Unless another functional is named they are based on r²SCAN, with a Hubbard U where the polymorph has one.

The nominal charges in Fe2CN2O are Fe +2, C +4, N -3 and O -2.

Our DFT code, HSE06, polymorph S48, a rival (duudduudddudduud in 100/010/001), run in supercell 100/010/001
Crystal: 48 atoms, lattice volume = 514.292 Å³
Magnetization: -8.0000 μB (204.0000 up, 212.0000 down)
Absolute magnetization: 61.4328 μB (∫|ρ↑−ρ↓|, with the PAW one-centre terms)
E sigma→0 (E₀):  -84357.415506 eV

That rival above the lowest order, polymorph S48. It is the closest among the orders that fit one supercell with the lowest, kept their moments before the hybrid and differ from it in the fitted pairs' alignments. The hybrid's difference is rounded to a hundredth of a meV
functional  meV a primitive cell
r²SCAN+U    41.639
HSE06       37.480

Classical Monte Carlo on the fitted couplings, without anisotropy, polymorph S48. Those that aren't determined keep the damped fit's own values. The order parameter m is the root of the spins' share in their strongest wavevector, and the other columns are the largest cell's. χ is from the net moment's mean square with nothing subtracted, so in a cell with a net moment it grows with the cell
T (K)  m, 1024 spins  m, 1920 spins  m, 4096 spins  C (k_B a spin)  χ (μB/T a spin)  net moment / saturation  wavevector
32.2   0.891          0.890          0.889          1.23            0.0138           0.006                    0 0 0
42.7   0.849          0.850          0.848          1.20            0.0129           0.006                    0 0 0
52.8   0.802          0.806          0.803          1.24            0.0123           0.007                    0 0 0
70     0.714          0.717          0.714          1.35            0.0134           0.008                    0 0 0
86.6   0.581          0.605          0.598          1.79            0.0137           0.010                    0 0 0
115    0.308          0.250          0.188          1.70            0.0142           0.011                    0 0 0
150    0.215          0.166          0.121          0.33            0.0125           0.012                    0 0.125 0.5
189    0.209          0.157          0.111          0.16            0.0102           0.012                    0.062 0 0.5
250    0.206          0.153          0.108          0.06            0.00841          0.013                    0.062 0.25 0

Peaks in that Monte Carlo, polymorph S48
spins  peak of m's variance (K)  maximum of smoothed C (K)  its height (k_B a spin)
1024   98.88                     99.8                       1.78
1920   105.12                    99.8                       1.73
4096   105.82                    99.8                       1.90
peak of m's variance for 8 sets of couplings drawn from the fit's errors, each cooled through half as many temperatures, 1024 spins (K): 90.66, 88.53, 102.98, 29.33, 113.11, 108.58, 107.66, 107.39
their standard deviation (K): 27.38
m at the lowest temperature (2 K), from the smallest cell to the largest: 0.994, 0.994, 0.994
the largest cell's strongest wavevector at the 50 temperatures below the peak: 0 0 0 at 50
its highest m there: 0.994

The lowest order after its own relaxation in r²SCAN+U+D4, polymorph S48
state         atoms  volume (Å³ an atom)  space group  E (eV)       gap (eV)  moments (μB)
lowest order  48     10.667               C2/c         -84481.6996  3.064     Fe |m| 3.47 to 3.47


Our DFT code, the lowest of the runs with spin–orbit coupling, polymorph S48. Fully relativistic potentials give this energy a zero of its own.
  R²SCAN+U gives a shell that isn't half full too little orbital moment, in an f shell by several times, so its orbital and total
  moments here are unreliable
Magnetization: |M| = 0.0013 μB,  M = (+0.0000, -0.0013, +0.0000) μB
E sigma→0 (E₀):  -84455.897595 eV
--- Hubbard shell moments (per corrected site; Tr N in electrons; μ in μ_B) ---
  shell 0 (Fe): Tr N=6.2172  μ_S=(-0.0073, +3.7304, -0.0013)  μ_L=(-0.0097, +0.0584, -0.0049)  μ=(-0.0170, +3.7888, -0.0061)
  shell 1 (Fe): Tr N=6.2205  μ_S=(+0.0071, -3.7434, +0.0011)  μ_L=(+0.0001, -0.0399, +0.0000)  μ=(+0.0072, -3.7833, +0.0011)
  shell 2 (Fe): Tr N=6.2110  μ_S=(+0.0073, -3.7197, +0.0012)  μ_L=(+0.0113, -0.0540, +0.0004)  μ=(+0.0186, -3.7737, +0.0016)
  shell 3 (Fe): Tr N=6.2173  μ_S=(-0.0073, +3.7303, -0.0013)  μ_L=(-0.0097, +0.0584, -0.0049)  μ=(-0.0170, +3.7887, -0.0061)
  shell 4 (Fe): Tr N=6.2173  μ_S=(-0.0069, +3.7303, -0.0010)  μ_L=(+0.0096, +0.0583, +0.0048)  μ=(+0.0027, +3.7887, +0.0039)
  (the other shells' lines are left out)



Our DFT code, high-frequency dielectric tensor by linear response in HSE06, polymorph S48, and the hybrid's share of exact exchange
  6.192    0.001    0.126
  0.001    4.012    0.000
  0.127    0.000    4.048
3 / trace = 3 / 14.253 = 0.21
Our DFT code warned that the k-mesh looks too coarse for this response.

On the structure relaxed in r2SCAN+EpsX+D4, polymorph S48 (48 atoms, C2/c, 10.259 Å³ an atom). The gaps are between the points of a coarse k-mesh, and so are upper limits
method and order                E (eV)        gap (eV)  net moment (μB)  moments (μB)
r2SCAN+EpsX+D4, lowest order    -84472.78775  3.079     0.0              Fe |m| 3.42 to 3.45
r2SCAN+EpsX+D4, parallel spins  -84472.26759  2.79      64.0             O +0.24,+0.24,+0.24,+0.24,+0.24,+0.24,+0.24,+0.24 Fe |m| 3.46 to 3.48
HSE06+D4, lowest order          -84369.32941  2.404     0.0              Fe |m| 3.39 to 3.42

The lowest order's own cell after that relaxation, and its moments over 0.3 μB, polymorph S48
a =   0.0003   3.1643  -0.0000  (Å; length 3.164)
b =  -0.3353  -0.0001   5.4319  (Å; length 5.442)
c =  28.6793   0.0023  -0.5031  (Å; length 28.684)
element  fractional position   moment (μB)
Fe       0.2683 0.8304 0.3342  -3.42
Fe       0.7592 0.9589 0.2499  +3.42
Fe       0.7504 0.2096 0.9999  +3.45
Fe       0.7336 0.5874 0.1656  -3.42
Fe       0.7333 0.3303 0.3342  -3.42
Fe       0.2427 0.4589 0.2499  +3.42
Fe       0.2504 0.7096 0.9999  +3.45
Fe       0.2686 0.0874 0.1656  -3.42
Fe       0.7681 0.8315 0.8342  -3.42
Fe       0.2590 0.9600 0.7499  +3.42
Fe       0.2507 0.2090 0.4999  +3.45
Fe       0.2334 0.5885 0.6656  -3.42
Fe       0.2331 0.3315 0.8342  -3.42
Fe       0.7424 0.4600 0.7499  +3.42
Fe       0.7507 0.7090 0.4999  +3.45
Fe       0.7683 0.0885 0.6656  -3.42

Starting structure, polymorph S9, as r²SCAN+rVV10 relaxed it
atoms  volume (Å³ an atom)
48     9.927

Our DFT code, linear response in r²SCAN+U, polymorph S9, in a first state, with U in = Fe 4.0 eV, cell repeated 2×1×1
Crystal: 96 atoms, lattice volume = 952.949 Å³
Fe (atom 32 and its equivalents): n₀ = 6.2307, χ₀ = -0.0721 eV⁻¹, χ = -0.0538 eV⁻¹, U = 4.690 eV
Fe (atom 33 and its equivalents): n₀ = 6.2426, χ₀ = -0.0671 eV⁻¹, χ = -0.0520 eV⁻¹, U = 4.319 eV
Fe (atom 34 and its equivalents): n₀ = 6.2199, χ₀ = -0.0800 eV⁻¹, χ = -0.0569 eV⁻¹, U = 5.053 eV
Fe (atom 35 and its equivalents): n₀ = 6.2387, χ₀ = -0.0715 eV⁻¹, χ = -0.0537 eV⁻¹, U = 4.609 eV
Fe (atom 36 and its equivalents): n₀ = 6.2307, χ₀ = -0.0721 eV⁻¹, χ = -0.0538 eV⁻¹, U = 4.690 eV
Fe (atom 37 and its equivalents): n₀ = 6.2426, χ₀ = -0.0671 eV⁻¹, χ = -0.0520 eV⁻¹, U = 4.319 eV
Fe (atom 38 and its equivalents): n₀ = 6.2199, χ₀ = -0.0800 eV⁻¹, χ = -0.0569 eV⁻¹, U = 5.053 eV
Fe (atom 39 and its equivalents): n₀ = 6.2387, χ₀ = -0.0715 eV⁻¹, χ = -0.0537 eV⁻¹, U = 4.609 eV
(the other sites' lines are left out, though they count in each element's mean)

Our DFT code, linear response in r²SCAN+U, polymorph S9, in the lowest state of an earlier search, with U in = Fe 4.66 eV, cell repeated 2×1×1
Crystal: 96 atoms, lattice volume = 952.949 Å³
Fe (atom 32 and its equivalents): n₀ = 6.2193, χ₀ = -0.0642 eV⁻¹, χ = -0.0509 eV⁻¹, U = 4.046 eV
Fe (atom 33 and its equivalents): n₀ = 6.2317, χ₀ = -0.0591 eV⁻¹, χ = -0.0486 eV⁻¹, U = 3.646 eV
Fe (atom 34 and its equivalents): n₀ = 6.2095, χ₀ = -0.0712 eV⁻¹, χ = -0.0542 eV⁻¹, U = 4.410 eV
Fe (atom 35 and its equivalents): n₀ = 6.2261, χ₀ = -0.0615 eV⁻¹, χ = -0.0495 eV⁻¹, U = 3.929 eV
Fe (atom 40 and its equivalents): n₀ = 6.2260, χ₀ = -0.0635 eV⁻¹, χ = -0.0507 eV⁻¹, U = 3.972 eV
Fe (atom 41 and its equivalents): n₀ = 6.2286, χ₀ = -0.0588 eV⁻¹, χ = -0.0484 eV⁻¹, U = 3.656 eV
Fe (atom 42 and its equivalents): n₀ = 6.2085, χ₀ = -0.0708 eV⁻¹, χ = -0.0540 eV⁻¹, U = 4.410 eV
Fe (atom 43 and its equivalents): n₀ = 6.2264, χ₀ = -0.0638 eV⁻¹, χ = -0.0509 eV⁻¹, U = 3.974 eV

Our DFT code, linear response in r²SCAN+U, polymorph S9, in the lowest state of the search below, with U in = Fe 4.01 eV, cell repeated 2×1×1
Crystal: 96 atoms, lattice volume = 952.949 Å³
Fe (atom 32 and its equivalents): n₀ = 6.2305, χ₀ = -0.0721 eV⁻¹, χ = -0.0544 eV⁻¹, U = 4.514 eV
Fe (atom 33 and its equivalents): n₀ = 6.2424, χ₀ = -0.0671 eV⁻¹, χ = -0.0524 eV⁻¹, U = 4.134 eV
Fe (atom 34 and its equivalents): n₀ = 6.2197, χ₀ = -0.0801 eV⁻¹, χ = -0.0575 eV⁻¹, U = 4.892 eV
Fe (atom 35 and its equivalents): n₀ = 6.2370, χ₀ = -0.0706 eV⁻¹, χ = -0.0543 eV⁻¹, U = 4.233 eV
Fe (atom 40 and its equivalents): n₀ = 6.2376, χ₀ = -0.0701 eV⁻¹, χ = -0.0540 eV⁻¹, U = 4.224 eV
Fe (atom 41 and its equivalents): n₀ = 6.2395, χ₀ = -0.0677 eV⁻¹, χ = -0.0528 eV⁻¹, U = 4.150 eV
Fe (atom 42 and its equivalents): n₀ = 6.2185, χ₀ = -0.0794 eV⁻¹, χ = -0.0572 eV⁻¹, U = 4.885 eV
Fe (atom 43 and its equivalents): n₀ = 6.2380, χ₀ = -0.0714 eV⁻¹, χ = -0.0542 eV⁻¹, U = 4.434 eV



Occupation-matrix control in r²SCAN+U, polymorph S9, Fe with 6 electrons: 9 of 9 starts converged (the shell has 5 high-spin fillings), and the lowest 9 are listed
start                         above lowest (eV an ion)  gap (eV)  moments (μB)
↑ z2 xz yz x2-y2 xy, ↓ xy     0.0000                    2.22      O |m| 0.20 to 0.20 Fe |m| 3.48 to 3.49
↑ z2 xz yz x2-y2 xy, ↓ xz     0.0016                    2.23      O |m| 0.20 to 0.20 Fe |m| 3.48 to 3.49
↑ z2 xz yz x2-y2 xy, ↓ yz     0.0061                    2.28      O |m| 0.20 to 0.20 Fe |m| 3.48 to 3.49
↑ z2 xz yz x2-y2 xy, ↓ z2     0.0062                    2.23      O |m| 0.20 to 0.20 Fe |m| 3.48 to 3.49
↑ z2 xz yz x2-y2 xy, ↓ x2-y2  0.0073                    2.30      O |m| 0.20 to 0.20 Fe |m| 3.47 to 3.49
↑ xz yz x2-y2, ↓ xz yz x2-y2  0.9486                    3.15      Fe |m| 0.00 to 0.01
↑ xz yz x2-y2 xy, ↓ xz xy     1.0755                    1.42      Fe |m| 1.79 to 1.82
↑ xz yz x2-y2 xy, ↓ xz yz     1.0790                    1.43      Fe |m| 1.79 to 1.82
↑ xz yz xy, ↓ xz yz xy        1.6986                    3.12      Fe |m| 0.00 to 0.00

The routes to the ground state at that U, polymorph S9. Each is named for its start, which the run is free to leave. The fillings tried have the nominal charge's count of electrons, or one within an electron of it. Where none of them beat the state that the search began with, an element's lowest filling is that state's
route                          E (eV)         gap (eV)  moments (μB)
lowest of all                  -84476.22671   2.933     Fe |m| 3.44 to 3.45
each element's lowest filling  -84475.45911   2.221     O +0.20,+0.20,+0.20,+0.20,+0.20,+0.20,+0.20,+0.20 Fe |m| 3.48 to 3.49
Our code's search              -84476.22671   2.933     Fe |m| 3.44 to 3.45
U-ramping                      not converged            none

Unlike fillings after relaxation of the cell and atoms in r²SCAN+U+D4, polymorph S9. The spin orders are calculated on filling 2
state      atoms  volume (Å³ an atom)  space group  E (eV)        gap (eV)  moments (μB)
filling 1  48     10.698               Pc           -84482.47393  2.31      O +0.18,+0.18,+0.18,+0.18,+0.18,+0.18,+0.18,+0.18 Fe |m| 3.46 to 3.52
filling 2  48     10.694               Cc           -84482.50226  2.297     O +0.18,+0.18,+0.18,+0.18,+0.18,+0.18,+0.18,+0.18 Fe |m| 3.45 to 3.52
filling 3  48     9.893                R-3m         -84466.06576  3.253     Fe |m| 0.00 to 0.00

The same in HSE06+D4, polymorph S9
state      E (eV)        gap (eV)  moments (μB)
filling 2  -84368.16383  2.479     O +0.23,+0.23,+0.23,+0.23,+0.23,+0.23,+0.23,+0.23 Fe |m| 3.44 to 3.52
filling 1  -84368.10119  2.186     O +0.23,+0.23,+0.23,+0.23,+0.23,+0.23,+0.23,+0.23 Fe |m| 3.44 to 3.52
filling 3  -84348.63742  3.091     Fe |m| 0.00 to 0.00

The primitive cell to which the supercells and wavevectors below refer, and its spins, polymorph S9
a =   0.0004   3.2232  -0.0000  (Å; length 3.223)
b =  -0.3596  -0.0001   5.5046  (Å; length 5.516)
c =  28.9645   0.0036  -0.5225  (Å; length 28.969)
element  fractional position   moment (μB)
Fe       0.7539 0.8529 0.0927  +3.46
Fe       0.2504 0.6631 0.0085  +3.52
Fe       0.7542 0.9163 0.2584  +3.49
Fe       0.7550 0.9769 0.4242  +3.46
Fe       0.2476 0.3528 0.0928  +3.46
Fe       0.7499 0.1631 0.0084  +3.52
Fe       0.2541 0.4163 0.2584  +3.49
Fe       0.2485 0.4768 0.4241  +3.46
Fe       0.2532 0.8552 0.5928  +3.46
Fe       0.7511 0.6659 0.5085  +3.52
Fe       0.2480 0.9137 0.7585  +3.49
Fe       0.2530 0.9738 0.9242  +3.46
Fe       0.7473 0.3552 0.5927  +3.46
Fe       0.2508 0.1659 0.5084  +3.52
Fe       0.7478 0.4137 0.7585  +3.49
Fe       0.7466 0.4737 0.9242  +3.46

Collinear spin orders in r²SCAN+U, polymorph S9: the lowest 14 of 33, each against parallel spins in its own supercell (rows of the matrix on the primitive cell)
supercell    spins                             above parallel (meV a primitive cell)  gap (eV)
100/010/001  duudduudduudduud                  -602.100                               2.95
100/010/001  ddudddudduudduud                  -532.312                               2.70
100/010/001  uuduudduddudduud                  -488.659                               2.92
100/010/001  duddduudduudduud                  -463.900                               2.69
100/010/001  duudduuuuuduuudu                  -459.271                               2.73
100/010/001  uududdudddududdu                  -405.602                               2.90
100/010/001  duuduududuuduudu                  -374.018                               2.90
100/010/001  udduduududduddud                  -348.408                               2.91
100/010/001  ddduuuuddduuuudd                  -311.586                               2.93
101/010/002  uuudduudududuuuududuuddudddudddd  -284.111                               2.88
100/020/001  dduduuduuuuududduududddddduudddu  -279.780                               2.77
100/010/001  duududduuududuud                  -279.672                               2.85
100/020/001  duuddduudddudduuuduuuuudududuudd  -274.916                               2.76
100/020/001  ududddduduuduuudduduuudduduuduuu  -272.456                               2.77

The order that is called the lowest from here on, polymorph S9
duudduudduudduud in 100/010/001

Heisenberg fit, E = −Σ J s·s′ over pairs of unit spins within 7.0 Å, polymorph S9: 33 orders, rms energy 296.817 meV, rms miss of an order that is left out 17.111 meV
pair   distance (Å)  pairs a cell  J (meV)  error (meV)
Fe–Fe  3.03–3.10     24            2.346    0.333
Fe–Fe  3.18–3.22     48            0.935    0.141
Fe–Fe  4.34–4.35     8             -4.218   0.526
Fe–Fe  4.46–4.48     16            -4.250   0.253
Fe–Fe  4.78–4.79     8             -20.014  0.442
Fe–Fe  5.15–5.24     12            0.253    0.470
Fe–Fe  5.40–5.49     32            -0.940   0.273
Fe–Fe  5.50–5.58     64            0.704    0.138
Fe–Fe  5.71–5.79     48            -1.441   0.098
Fe–Fe  6.06–6.09     8             0.465    0.418
Fe–Fe  6.19–6.20     4             -1.071   0.754
Fe–Fe  6.39–6.45     48            -0.593   0.092
Fe–Fe  6.78–6.78     8             0.018    0.455
Fe–Fe  6.94–7.00     31            -0.323   0.260




Classical Monte Carlo on the fitted couplings, without anisotropy, polymorph S9. The order parameter m is the root of the spins' share in their strongest wavevector, and the other columns are the largest cell's. χ is from the net moment's mean square with nothing subtracted, so in a cell with a net moment it grows with the cell
T (K)  m, 1024 spins  m, 1920 spins  m, 4096 spins  C (k_B a spin)  χ (μB/T a spin)  net moment / saturation  wavevector
32.5   0.889          0.886          0.884          1.18            0.0116           0.005                    0 0 0
43.2   0.848          0.844          0.840          0.88            0.0176           0.008                    0 0 0
53.4   0.803          0.800          0.795          1.40            0.0278           0.011                    0 0 0
70.8   0.717          0.712          0.704          1.35            0.0545           0.018                    0 0 0
87.6   0.612          0.599          0.591          1.34            0.064            0.022                    0 0 0
116    0.291          0.227          0.171          0.89            0.0147           0.012                    0 0.125 0.5
150    0.218          0.169          0.121          0.42            0.00866          0.010                    0.062 0 0
191    0.210          0.158          0.111          0.30            0.0084           0.011                    0 0.125 0
253    0.205          0.154          0.108          0.22            0.00733          0.012                    0 0.25 0

Peaks in that Monte Carlo, polymorph S9
spins  peak of m's variance (K)  maximum of smoothed C (K)  its height (k_B a spin)
1024   108.51                    101                        1.84
1920   109.03                    101                        1.72
4096   107.49                    101                        1.82
peak of m's variance for 8 sets of couplings drawn from the fit's errors, each cooled through half as many temperatures, 1024 spins (K): 101.39, 106.73, 99.54, 105.59, 103.19, 103.67, 100.66, 108.4
their standard deviation (K): 3.09
m at the lowest temperature (2 K), from the smallest cell to the largest: 0.994, 0.994, 0.993
the largest cell's strongest wavevector at the 48 temperatures below the peak: 0 0 0 at 48
its highest m there: 0.993

The lowest order after its own relaxation in r²SCAN+U+D4, polymorph S9
state         atoms  volume (Å³ an atom)  space group  E (eV)        gap (eV)  moments (μB)
lowest order  48     10.628               Cc           -84483.11926  2.924     Fe |m| 3.42 to 3.48



Our DFT code, the lowest of the runs with spin–orbit coupling, polymorph S9. Fully relativistic potentials give this energy a zero of its own.
  R²SCAN+U gives a shell that isn't half full too little orbital moment, in an f shell by several times, so its orbital and total
  moments here are unreliable
Magnetization: |M| = 0.0042 μB,  M = (+0.0041, -0.0000, -0.0007) μB
E sigma→0 (E₀):  -84457.303532 eV
--- Hubbard shell moments (per corrected site; Tr N in electrons; μ in μ_B) ---
  shell 0 (Fe): Tr N=6.2359  μ_S=(-2.6191, -0.0000, -2.6196)  μ_L=(-0.0281, -0.0005, -0.0485)  μ=(-2.6472, -0.0006, -2.6681)
  shell 1 (Fe): Tr N=6.2296  μ_S=(+2.6382, +0.0001, +2.6382)  μ_L=(+0.0195, +0.0036, +0.0286)  μ=(+2.6576, +0.0037, +2.6668)
  shell 2 (Fe): Tr N=6.2284  μ_S=(+2.6119, -0.0003, +2.6118)  μ_L=(+0.0308, -0.0083, +0.0300)  μ=(+2.6427, -0.0086, +2.6418)
  shell 3 (Fe): Tr N=6.2359  μ_S=(-2.6191, +0.0000, -2.6195)  μ_L=(-0.0284, +0.0007, -0.0485)  μ=(-2.6474, +0.0008, -2.6680)
  shell 4 (Fe): Tr N=6.2359  μ_S=(-2.6190, +0.0000, -2.6195)  μ_L=(-0.0281, +0.0001, -0.0485)  μ=(-2.6471, +0.0001, -2.6680)
  (the other shells' lines are left out)

Our DFT code, high-frequency dielectric tensor by linear response in HSE06, polymorph S9, and the hybrid's share of exact exchange
  6.305    0.001    0.233
  0.001    3.966    0.000
  0.233    0.000    4.078
3 / trace = 3 / 14.349 = 0.209
Our DFT code warned that the k-mesh looks too coarse for this response.


The lowest order's own cell after that relaxation, and its moments over 0.3 μB, polymorph S9
a =   0.0004   3.1777   0.0001  (Å; length 3.178)
b =  -0.3554   0.0001   5.4388  (Å; length 5.450)
c =  28.5820   0.0039  -0.5192  (Å; length 28.587)
element  fractional position   moment (μB)
Fe       0.7510 0.8524 0.0924  -3.40
Fe       0.2503 0.6636 0.0085  +3.46
Fe       0.7530 0.9157 0.2585  +3.44
Fe       0.7517 0.9771 0.4245  -3.40
Fe       0.2501 0.3523 0.0925  -3.40
Fe       0.7503 0.1636 0.0085  +3.46
Fe       0.2529 0.4157 0.2585  +3.44
Fe       0.2512 0.4771 0.4245  -3.40
Fe       0.2509 0.8542 0.5925  -3.40
Fe       0.7510 0.6656 0.5085  +3.46
Fe       0.2489 0.9142 0.7585  +3.44
Fe       0.2505 0.9750 0.9245  -3.40
Fe       0.7501 0.3542 0.5924  -3.40
Fe       0.2509 0.1656 0.5085  +3.46
Fe       0.7489 0.4142 0.7585  +3.44
Fe       0.7499 0.4750 0.9245  -3.40

Starting structure, polymorph S1, from a relaxation in r²SCAN+rVV10 that didn't meet its tolerances
atoms  volume (Å³ an atom)
48     9.968

Our DFT code, linear response in r²SCAN+U, polymorph S1, in a first state, with U in = Fe 4.0 eV, cell repeated 2×1×1
Crystal: 96 atoms, lattice volume = 956.933 Å³
Fe (atom 32 and its equivalents): n₀ = 6.2362, χ₀ = -0.0860 eV⁻¹, χ = -0.0616 eV⁻¹, U = 4.528 eV
Fe (atom 33 and its equivalents): n₀ = 6.2491, χ₀ = -0.0826 eV⁻¹, χ = -0.0602 eV⁻¹, U = 4.420 eV
Fe (atom 34 and its equivalents): n₀ = 6.2249, χ₀ = -0.0761 eV⁻¹, χ = -0.0551 eV⁻¹, U = 4.981 eV
Fe (atom 35 and its equivalents): n₀ = 6.2271, χ₀ = -0.0720 eV⁻¹, χ = -0.0534 eV⁻¹, U = 4.815 eV
Fe (atom 36 and its equivalents): n₀ = 6.2273, χ₀ = -0.0727 eV⁻¹, χ = -0.0537 eV⁻¹, U = 4.829 eV
Fe (atom 37 and its equivalents): n₀ = 6.2508, χ₀ = -0.0818 eV⁻¹, χ = -0.0596 eV⁻¹, U = 4.446 eV
Fe (atom 38 and its equivalents): n₀ = 6.2196, χ₀ = -0.0780 eV⁻¹, χ = -0.0561 eV⁻¹, U = 5.016 eV
Fe (atom 39 and its equivalents): n₀ = 6.2328, χ₀ = -0.0860 eV⁻¹, χ = -0.0616 eV⁻¹, U = 4.513 eV
(the other sites' lines are left out, though they count in each element's mean)

Our DFT code, linear response in r²SCAN+U, polymorph S1, in the lowest state of the search below, with U in = Fe 4.69 eV, cell repeated 2×1×1
Crystal: 96 atoms, lattice volume = 956.933 Å³
Fe (atom 32 and its equivalents): n₀ = 6.2230, χ₀ = -0.0738 eV⁻¹, χ = -0.0554 eV⁻¹, U = 4.438 eV
Fe (atom 33 and its equivalents): n₀ = 6.2359, χ₀ = -0.0703 eV⁻¹, χ = -0.0538 eV⁻¹, U = 4.305 eV
Fe (atom 34 and its equivalents): n₀ = 6.2138, χ₀ = -0.0679 eV⁻¹, χ = -0.0509 eV⁻¹, U = 4.890 eV
Fe (atom 35 and its equivalents): n₀ = 6.2172, χ₀ = -0.0634 eV⁻¹, χ = -0.0488 eV⁻¹, U = 4.704 eV
Fe (atom 36 and its equivalents): n₀ = 6.2176, χ₀ = -0.0638 eV⁻¹, χ = -0.0490 eV⁻¹, U = 4.714 eV
Fe (atom 37 and its equivalents): n₀ = 6.2379, χ₀ = -0.0696 eV⁻¹, χ = -0.0533 eV⁻¹, U = 4.323 eV
Fe (atom 38 and its equivalents): n₀ = 6.2070, χ₀ = -0.0708 eV⁻¹, χ = -0.0524 eV⁻¹, U = 4.958 eV
Fe (atom 39 and its equivalents): n₀ = 6.2193, χ₀ = -0.0737 eV⁻¹, χ = -0.0554 eV⁻¹, U = 4.427 eV
(the other sites' lines are left out, though they count in each element's mean)

U by element, polymorph S1. The U used comes from the state before the last search, as the mean over that element's sites, and the last column is how far it moves when recalculated in that search's lowest state
element  U used (eV)  from             change (eV)
Fe       4.69         linear response  -0.1

Occupation-matrix control in r²SCAN+U, polymorph S1, Fe with 6 electrons: 9 of 9 starts converged (the shell has 5 high-spin fillings), and the lowest 9 are listed. Heights are counted from the state that the search began with, which lies below them all
start                         above lowest (eV an ion)  gap (eV)  moments (μB)
↑ z2 xz yz x2-y2 xy, ↓ xy     0.0015                    2.22      O |m| 0.19 to 0.20 Fe |m| 3.46 to 3.52
↑ z2 xz yz x2-y2 xy, ↓ z2     0.0018                    2.21      O |m| 0.19 to 0.20 Fe |m| 3.46 to 3.51
↑ z2 xz yz x2-y2 xy, ↓ yz     0.0020                    2.17      O |m| 0.19 to 0.20 Fe |m| 3.46 to 3.52
↑ z2 xz yz x2-y2 xy, ↓ xz     0.0024                    2.17      O |m| 0.19 to 0.20 Fe |m| 3.46 to 3.52
↑ z2 xz yz x2-y2 xy, ↓ x2-y2  0.0024                    2.17      O |m| 0.19 to 0.20 Fe |m| 3.46 to 3.52
↑ xz yz x2-y2, ↓ xz yz x2-y2  1.0035                    3.28      Fe |m| 0.00 to 0.00
↑ xz yz x2-y2 xy, ↓ yz xy     1.1182                    1.84      Fe |m| 1.77 to 1.83
↑ xz yz x2-y2 xy, ↓ xz yz     1.1205                    1.79      Fe |m| 1.77 to 1.84
↑ xz yz xy, ↓ xz yz xy        1.8213                    3.21      Fe |m| 0.00 to 0.00

The routes to the ground state at that U, polymorph S1. Each is named for its start, which the run is free to leave. The fillings tried have the nominal charge's count of electrons, or one within an electron of it. Where none of them beat the state that the search began with, an element's lowest filling is that state's
route                          E (eV)         gap (eV)  moments (μB)
lowest of all                  -84473.07603   2.856     Fe |m| 3.42 to 3.49
each element's lowest filling  -84472.47728   2.192     O +0.20,+0.20,+0.19,+0.19,+0.19,+0.20,+0.20,+0.19 Fe |m| 3.45 to 3.52
Our code's search              -84473.07603   2.856     Fe |m| 3.42 to 3.49
U-ramping                      not converged            none

Unlike fillings after relaxation of the cell and atoms in r²SCAN+U+D4, polymorph S1. The spin orders are calculated on filling 1
state      atoms  volume (Å³ an atom)  space group  E (eV)        gap (eV)  moments (μB)
filling 1  48     10.733               P-1          -84481.04779  2.329     O +0.16,+0.16,+0.16,+0.16,+0.16,+0.16,+0.16,+0.16 Fe |m| 3.49 to 3.52
filling 2  48     9.987                R-3m         -84463.96816  3.38      Fe |m| 0.00 to 0.00

The same in HSE06+D4, polymorph S1
state      E (eV)        gap (eV)  moments (μB)
filling 1  -84368.08149  2.421     O +0.23,+0.23,+0.23,+0.23,+0.23,+0.23,+0.23,+0.23 Fe |m| 3.47 to 3.50
filling 2  -84348.47724  3.181     Fe |m| 0.00 to 0.00

The primitive cell to which the supercells and wavevectors below refer, and its spins, polymorph S1
a =   3.2043   0.0358   0.0079  (Å; length 3.205)
b =  -0.0129   5.5626   0.0017  (Å; length 5.563)
c =  -0.1071  -1.9122  28.9026  (Å; length 28.966)
element  fractional position   moment (μB)
Fe       0.5122 0.7193 0.6626  +3.51
Fe       0.0086 0.9188 0.7462  +3.49
Fe       0.0175 0.1670 0.4970  +3.49
Fe       0.5088 0.1105 0.8314  +3.51
Fe       0.0185 0.2220 0.6627  +3.51
Fe       0.5185 0.4138 0.7479  +3.49
Fe       0.0127 0.6687 0.9970  +3.52
Fe       0.0152 0.6132 0.8315  +3.51
Fe       0.0127 0.7244 0.1626  +3.51
Fe       0.5093 0.9238 0.2462  +3.49
Fe       0.5127 0.1687 0.9970  +3.49
Fe       0.0092 0.1156 0.3314  +3.51
Fe       0.5190 0.2271 0.1627  +3.51
Fe       0.0192 0.4188 0.2478  +3.49
Fe       0.5175 0.6670 0.4970  +3.52
Fe       0.5157 0.6183 0.3315  +3.51

Collinear spin orders in r²SCAN+U, polymorph S1: the lowest 14 of 27, each against parallel spins in its own supercell (rows of the matrix on the primitive cell)
supercell    spins                             above parallel (meV a primitive cell)  gap (eV)
100/010/001  duudduudduudduud                  -529.172                               3.02
100/010/001  duudduudddudduud                  -490.152                               2.86
100/010/001  uudduuuddduududu                  -481.710                               2.95
100/010/001  ddudddudduudduud                  -467.818                               2.75
100/010/001  dddduuduuuuuduud                  -373.265                               2.99
100/010/001  duuududuudududud                  -358.571                               2.66
100/010/001  duddduddudduuddu                  -330.394                               2.75
100/010/001  uuuudddduuuudddd                  -315.182                               2.91
101/010/002  uduuuddududdddddduudduududuuuuuu  -252.459                               2.86
100/010/001  udddduduududdudu                  -247.351                               2.70
100/011/002  ddudduuudddddduuuuuuudddududuudd  -220.794                               2.73
100/010/001  duuuudddddduuuud                  -202.075                               2.68
100/011/002  dudddddduuuududuuduuuuudddududdd  -199.546                               2.74
100/011/002  uudduuduuudduududddudddddduddddd  -190.782                               2.67

The order that is called the lowest from here on, polymorph S1
duudduudduudduud in 100/010/001

Heisenberg fit, E = −Σ J s·s′ over pairs of unit spins within 7.0 Å, polymorph S1: 27 orders, rms energy 266.264 meV, rms miss of an order that is left out 9.272 meV
pair   distance (Å)  pairs a cell  J (meV)  error (meV)
Fe–Fe  3.04–3.09     24            2.401    0.201
Fe–Fe  3.16–3.25     48            1.087    0.087
Fe–Fe  4.38–4.45     24            -5.221   0.095
Fe–Fe  4.79–4.79     8             -18.131  0.269
Fe–Fe  5.20–5.23     12            0.044    0.379
Fe–Fe  5.43–5.52     54            0.140    0.103
Fe–Fe  5.53–5.60     42            0.577    0.102
Fe–Fe  5.73–5.79     48            -1.270   0.057
Fe–Fe  6.12–6.13     12            -0.314   0.148
Fe–Fe  6.39–6.44     48            -0.380   0.060
Fe–Fe  6.88–6.94     24            -0.025   0.192




Classical Monte Carlo on the fitted couplings, without anisotropy, polymorph S1. The order parameter m is the root of the spins' share in their strongest wavevector, and the other columns are the largest cell's. χ is from the net moment's mean square with nothing subtracted, so in a cell with a net moment it grows with the cell
T (K)  m, 1024 spins  m, 1920 spins  m, 4096 spins  C (k_B a spin)  χ (μB/T a spin)  net moment / saturation  wavevector
31.1   0.881          0.880          0.878          1.05            0.046            0.011                    0 0 0
41.2   0.837          0.835          0.832          1.16            0.0595           0.015                    0 0 0
51     0.791          0.790          0.784          1.30            0.0764           0.018                    0 0 0
67.6   0.697          0.695          0.688          1.22            0.0971           0.024                    0 0 0
83.6   0.582          0.572          0.568          1.49            0.107            0.028                    0 0 0
111    0.267          0.207          0.159          0.93            0.0157           0.011                    0.062 0 0
147    0.216          0.166          0.119          0.43            0.0104           0.011                    0.062 0 0.5
182    0.210          0.158          0.111          0.28            0.00972          0.012                    0.062 0 0
242    0.205          0.154          0.107          0.19            0.00681          0.011                    0.062 0 0
